# Local structure and the atoms' vibrations: Y2Si3Se3F30, polymorph S73

The nominal charges in Y2Si3Se3F30 are Y +3, Si +4, Se +4 and F -1.

Local structure and the atoms' vibrations of polymorph S73: near contacts, from the learned potential's harmonic phonons
| Pair | Contacts in the primitive cell | Mean length (Å) | Static variance (Å²) | Thermal σ² at 20 K (Å²) | At 300 K | Range of lengths (Å) | Range of σ² at 300 K |
| --- | --- | --- | --- | --- | --- | --- | --- |
| Si–F | 17 | 1.670 | 0.0021 | 0.0022 | 0.0025 | 1.581 to 1.730 | 0.0017 to 0.0032 |
| Se–F from 1.66 Å | 9 | 1.686 | 0.0006 | 0.0015 | 0.0017 | 1.661 to 1.727 | 0.0015 to 0.0019 |
| Se–F from 1.94 Å | 3 | 1.991 | 0.0021 | 0.0031 | 0.0057 | 1.943 to 2.052 | 0.0044 to 0.0079 |
| Y–F | 16 | 2.273 | 0.0044 | 0.0032 | 0.0063 | 2.149 to 2.408 | 0.0038 to 0.0100 |

The atoms' vibrations in S73, where β is the reduced partition function ratio for a nominal isotope one unit heavier than the element's mean mass
| Element | Kinetic energy at 300 K (meV) | Mean force constant (N/m) | 1000 ln β per mass unit at 300 K | At 600 K |
| --- | --- | --- | --- | --- |
| F | 50.01 | 192 | 21.72 | 5.94 |
| Si | 64.77 | 703 | 34.56 | 9.92 |
| Se | 47.55 | 635 | 4.24 | 1.18 |
| Y | 42.42 | 268 | 1.57 | 0.40 |

Limits and warnings
The motion is harmonic, so the peaks are symmetric. These values have no error bar of their own. In a shaken cell the potential's harmonic forces are 0.98 times r²SCAN+rVV10's, and σ² goes as the inverse square root of that ratio when cold and as its inverse when hot.
With the force constants interpolated between the supercell's own wave vectors, S73 has imaginary modes down to 0.40i THz, which are left out of any sum that meets them. At q = (0, 0, 1/2) in the conventional cell's reciprocal axes, interpolation gives 0.40i THz, and a supercell that holds that wave vector gives 0.41 THz. So that mode is an artefact of the interpolation. False softness tends to overstate the atoms' thermal motion, and makes other values that hang on the lowest modes less sure.
In S73 44% of the rms force at 300 K isn't harmonic, so its values at that temperature and above are rough.
No separate long-range electric term is added to the phonons, so the splitting of longitudinal from transverse optical modes is missing at Γ and rough near it.

Wall time and hardware
The phonons, the pair distributions and the neutron spectra together, in the learned potential, for S73 (38 atoms in the cell): 64 s on one H100 and 20 CPU cores, both shared with up to five other calculations.
